# The insertion of one atom for F1-1: MnSn4HN3

Its self-consistent runs, the preliminary ones and those for corrections included. Energies and band edges depend on the cutoff and k-points, and different programs and functionals share no zero
| Program | Functional | Cutoff (eV) | Cell | Å³/atom | k-points | Energy (eV) | Pressure (GPa) | Largest force (eV/Å) |
| --- | --- | --- | --- | --- | --- | --- | --- | --- |
| VASP | r2scan+rvv10 (spin) | 600 | Mn2Sn8N6H2O1 | 16.635 | 16 | −296.28870 | −0.165 | 0.7874 |
| VASP | r2scan+rvv10 (spin) | 600 | Mn2Sn8N6H2O1 | 16.635 | 16 | −296.28870 | −0.167 | 0.7873 |
| VASP | r2scan+rvv10 (spin) | 600 | Mn2Sn8N6H2O1 | 16.742 | 16 | −296.53192 | −0.035 | 0.0341 |
| VASP | r2scan+rvv10 (spin) | 600 | Mn2Sn8N6H2O1 | 17.994 | 16 | −294.18624 | −2.529 | 1.7471 |
| VASP | r2scan+rvv10 (spin) | 600 | Mn2Sn8N6H2O1 | 17.994 | 16 | −294.18624 | −2.510 | 1.7465 |
| VASP | r2scan+rvv10 (spin) | 600 | Mn2Sn8N6H2O1 | 17.841 | 16 | −295.18229 | −0.028 | 0.0344 |
| VASP | r2scan+rvv10 (spin) | 600 | Mn2Sn8N6H2O1 | 16.463 | 16 | −296.30287 | 1.220 | 1.2125 |
| VASP | r2scan+rvv10 (spin) | 600 | Mn2Sn8N6H2O1 | 16.463 | 16 | −296.30287 | 1.216 | 1.2154 |
| VASP | r2scan+rvv10 (spin) | 600 | Mn2Sn8N6H2O1 | 16.740 | 16 | −296.53210 | −0.005 | 0.0200 |
| VASP | r2scan+rvv10 (spin) | 600 | Mn2Sn8N6H2O1 | 16.752 | 16 | −296.53217 | −0.013 | 0.0110 |
| VASP | r2scan+rvv10 (spin) | 600 | Mn2Sn8N6H2O1 | 16.752 | 50 | −296.51293 | 0.014 | 0.0605 |
| VASP | r2scan+rvv10 (spin) | 600 | Mn2Sn8N6H2 | 17.118 | 12 | −288.25805 | −0.007 | 0.0180 |
| VASP | r2scan+rvv10 (spin) | 600 | Mn2Sn8N6H2 | 17.118 | 30 | −288.25689 | 0.006 | 0.1056 |
| VASP | r2scan+rvv10 (spin) | 600 | Mn2Sn8N6H2 | 17.117 | 16 | −288.25833 | 0.011 | 0.0207 |
| VASP | r2scan+rvv10 (spin) | 600 | Mn2Sn8N6H2 | 17.117 | 50 | −288.25684 | 0.023 | 0.0816 |
